# A molecule's splitting by DFT for S1: LuGa2W3

Its self-consistent runs, the preliminary ones and those for corrections included. Energies and band edges depend on the cutoff and k-points, and different programs and functionals share no zero. A gap that is reported also takes in k-points off these meshes
| Program | Functional | Cutoff (eV) | Cell | Å³/atom | k-points | Energy (eV) | Band edges on its mesh (eV) | Pressure (GPa) | Largest force (eV/Å) |
| --- | --- | --- | --- | --- | --- | --- | --- | --- | --- |
| Our DFT code | r2scan | 500 | Lu4W12Ga8 | 17.092 | 10 | −214070.13320 |  | 1.721 | 0.1202 |
| Our DFT code | r2scan | 500 | Lu4W12Ga8 | 17.250 | 33 | −214070.21908 |  | −0.003 | 0.0020 |
| Our DFT code | r2scan | 500 | Lu4W12Ga8 | 17.250 | 72 | −214070.20677 |  | −0.009 | 0.0492 |
| Our DFT code | r2scan | 500 | Lu8W24Ga16 | 42.680 | 10 | −428112.65695 |  | −1.664 | 0.0175 |
| Our DFT code | r2scan | 500 | N2 | 975.000 | 1 | −769.62410 | −10.6329 −1.5162 | 0.000 | 0.0026 |
| Our DFT code | r2scan | 500 | Lu8W24Ga16N2 | 40.973 | 6 | −428884.31638 |  | −1.688 | 0.6973 |
| Our DFT code | r2scan | 500 | Lu8W24Ga16 | 42.680 | 6 | −428112.64399 |  | −1.665 | 0.0418 |
| Our DFT code | r2scan | 500 | Lu8W24Ga16N2 | 40.973 | 6 | −428884.33864 |  | −1.697 | 0.4709 |
| Our DFT code | r2scan | 500 | Lu8W24Ga16N2 | 40.973 | 6 | −428884.12743 |  | −1.586 | 0.5778 |
| Our DFT code | r2scan | 500 | Lu8W24Ga16N2 | 40.973 | 6 | −428884.37905 |  | −1.625 | 0.3526 |
| Our DFT code | r2scan | 500 | Lu8W24Ga16N2 | 40.973 | 6 | −428884.40162 |  | −1.653 | 0.3361 |
| Our DFT code | r2scan | 500 | Lu8W24Ga16N2 | 40.973 | 6 | −428884.40823 |  | −1.652 | 0.3458 |
| Our DFT code | r2scan | 500 | Lu8W24Ga16N2 | 40.973 | 6 | −428884.40906 |  | −1.649 | 0.3434 |
| Our DFT code | r2scan | 500 | Lu8W24Ga16N2 | 40.973 | 6 | −428884.60490 |  | −1.567 | 2.0919 |
| Our DFT code | r2scan | 500 | Lu8W24Ga16N2 | 40.973 | 6 | −428884.36775 |  | −1.614 | 0.4051 |
| Our DFT code | r2scan | 500 | Lu8W24Ga16N2 | 40.973 | 6 | −428884.38603 |  | −1.609 | 0.3649 |
| Our DFT code | r2scan | 500 | Lu8W24Ga16N2 | 40.973 | 6 | −428884.38794 |  | −1.603 | 0.3538 |
| Our DFT code | r2scan | 500 | Lu8W24Ga16N2 | 40.973 | 6 | −428884.38878 |  | −1.601 | 0.3573 |
| Our DFT code | r2scan | 500 | Lu8W24Ga16N2 | 40.973 | 6 | −428884.62637 |  | −1.465 | 2.3514 |
| Our DFT code | r2scan | 500 | Lu8W24Ga16N2 | 40.973 | 6 | −428882.27933 |  | −1.694 | 0.9720 |
| Our DFT code | r2scan | 500 | Lu8W24Ga16N2 | 40.973 | 6 | −428882.28565 |  | −1.676 | 0.3645 |
| Our DFT code | r2scan | 500 | Lu8W24Ga16N2 | 40.973 | 6 | −428882.26046 |  | −1.644 | 0.1963 |
| Our DFT code | r2scan | 500 | Lu8W24Ga16N2 | 40.973 | 6 | −428882.31504 |  | −1.776 | 0.4387 |
| Our DFT code | r2scan | 500 | Lu8W24Ga16N2 | 40.973 | 6 | −428883.00862 |  | −2.065 | 1.0534 |
| Our DFT code | r2scan | 500 | Lu8W24Ga16N2 | 40.973 | 6 | −428883.60546 |  | −2.045 | 0.9511 |
| Our DFT code | r2scan | 500 | Lu8W24Ga16N2 | 40.973 | 6 | −428884.24872 |  | −1.759 | 0.5572 |
| Our DFT code | r2scan | 500 | Lu8W24Ga16N2 | 40.973 | 6 | −428884.37937 |  | −1.521 | 0.5896 |
| Our DFT code | r2scan | 500 | Lu8W24Ga16N2 | 40.973 | 6 | −428884.24376 |  | −1.570 | 0.5471 |
| Our DFT code | r2scan | 500 | Lu8W24Ga16N2 | 40.973 | 6 | −428883.79123 |  | −1.655 | 0.5494 |
| Our DFT code | r2scan | 500 | Lu8W24Ga16N2 | 40.973 | 6 | −428883.58789 |  | −1.668 | 0.4716 |
| Our DFT code | r2scan | 500 | Lu8W24Ga16N2 | 40.973 | 6 | −428884.13950 |  | −1.813 | 1.2745 |
| Our DFT code | r2scan | 500 | Lu8W24Ga16N2 | 40.973 | 6 | −428884.66803 |  | −1.908 | 1.0142 |
| Our DFT code | r2scan | 500 | Lu8W24Ga16N2 | 40.973 | 6 | −428884.89357 |  | −1.749 | 0.7679 |
| Our DFT code | r2scan | 500 | Lu8W24Ga16N2 | 40.973 | 6 | −428884.65697 |  | −1.603 | 1.0172 |
| Our DFT code | r2scan | 500 | Lu8W24Ga16N2 | 40.973 | 6 | −428884.41928 |  | −1.519 | 0.5261 |
| Our DFT code | r2scan | 500 | Lu8W24Ga16N2 | 40.973 | 6 | −428884.98312 |  | −1.688 | 0.3711 |
| Our DFT code | r2scan | 500 | Lu8W24Ga16N2 | 40.973 | 6 | −428887.16701 |  | −1.389 | 0.5076 |
| Our DFT code | r2scan | 500 | Lu8W24Ga16N2 | 40.973 | 11 | −428884.42037 |  | −1.653 | 0.3387 |
| Our DFT code | r2scan | 500 | Lu8W24Ga16 | 42.680 | 11 | −428112.64571 |  | −1.665 | 0.0238 |
| Our DFT code | r2scan | 500 | Lu8W24Ga16N2 | 40.973 | 11 | −428884.99447 |  | −1.692 | 0.3553 |
| Our DFT code | r2scan | 500 | Lu8W24Ga16N2 | 40.973 | 11 | −428887.14663 |  | −1.390 | 0.4975 |
